# Charges and bonding: In2Ni3Si3, polymorph S4

Calculated with VASP (r²SCAN+rVV10 and r²SCAN).

The nominal charges in In2Ni3Si3 are In +3, Ni +2 and Si -4.

Charges and bonding of In2Ni3Si3 in polymorph S4
Structure: S4 (P1), 64 atoms
Method: Bader basins of the density in r²SCAN with rVV10, by critic2

Bader charges (e) and basin volumes (Å³), as each element's mean (± is the change with lighter settings, and at least 0.01)
In: +0.18 ± 0.01, nominal charge +3, volume 23.5, sites from +0.01 to +0.67
Si: +0.41 ± 0.04, nominal charge -4, volume 12.9, sites from +0.10 to +0.61
Ni: -0.53 ± 0.03, nominal charge +2, volume 12.1, sites from -0.67 to -0.37
Nominal charges are assumed with the formula, for every polymorph alike, and need not be this structure's oxidation states

Hirshfeld charges (e), as each element's mean
In +0.08, Si +0.06, Ni -0.11

Least density on the line between neighbours (e/Å³), as a mean, with their mean distance and the ELF there
Si–Ni: 0.43 at 2.38 Å, ELF 0.55
Si–Si: 0.39 at 2.58 Å, ELF 0.71
Ni–Ni: 0.33 at 2.51 Å, ELF 0.25
In–Ni: 0.27 at 2.73 Å, ELF 0.27
In–Si: 0.25 at 2.89 Å, ELF 0.42
In–In: 0.18 at 3.15 Å, ELF 0.35
Only the outer shell of Si counts in this ELF, which raises it beside that element even where a bond is ionic. A high value there doesn't show covalent bonding.

Range of the smooth density's electrostatic energy at the nuclei, among each element's sites (eV; not core levels: no exchange, correlation or one-centre terms)
In 0.24, Si 0.26, Ni 0.35

Wall time and hardware
Rough PBE steps, only to start the orbitals (for the charges), in VASP at 600 eV, 64 atoms of S4 (P1), 36 k-points, 428 bands: 10076 s on 16 CPU cores (AMD EPYC)
r²SCAN+rVV10, self-consistent (for the charges), in VASP at 600 eV, 64 atoms of S4 (P1), 36 k-points, 428 bands: 13802 s on 16 CPU cores (AMD EPYC)
r²SCAN+rVV10, ELF of converged orbitals (for the charges), in VASP at 600 eV, 64 atoms of S4 (P1), 36 k-points, 428 bands: 112 s on 16 CPU cores (AMD EPYC)
Rough PBE steps, only to start the orbitals (for the charges' error bars), in VASP at 500 eV, 64 atoms of S4 (P1), 8 k-points, 426 bands: 1715 s on 16 CPU cores (AMD EPYC)
r²SCAN, self-consistent (for the charges' error bars), in VASP at 500 eV, 64 atoms of S4 (P1), 8 k-points, 426 bands: 2613 s on 16 CPU cores (AMD EPYC)
Bader basins in critic2, 64 atoms of S4 (P1), grid 80×128×480: 29.7 s with 16 CPU threads (AMD EPYC)
Hirshfeld charges in critic2, 64 atoms of S4 (P1), grid 80×128×480: 54.3 s with 16 CPU threads (AMD EPYC)
